# Permittivity and Born charges: NaZn2AsSe, polymorph S233

The nominal charges in NaZn2AsSe are Na +1, Zn +2, As -3 and Se -2.

Settings, polymorph S233 of NaZn2AsSe
Our DFT code, 500 eV, 0 K, no spin or spin–orbit coupling; structure and forces: r²SCAN+rVV10; field response: r²SCAN
error bars cover: the field's k-mesh and the tests of the frequencies, but not the field's cutoff; never the functional's error or temperature
not calculated: relaxation of the cell's shape, conduction, anharmonicity

Permittivity, polymorph S233 of NaZn2AsSe
gap in this run: 1.04 eV
ε∞ principal values, at zero frequency and with local fields: 5.808  8.325  8.325
ε∞ mean: 7.49 ± 0.05, unsettled on its k-mesh (field response in HSE06: 6.87, unsettled on its k-mesh)
static principal values: 10.51  13.44  13.44
static mean: 12.46 ± 0.50, unsettled on its k-mesh (field response in HSE06: 11.96, unsettled on its k-mesh)

Mean Born charges (e)
element  Z*     assumed for the formula
Na       +1.29  +1
Zn       +1.69  +2
As       -2.22  -3
Se       -2.44  -2

Modes that add most to the mean static permittivity
cm⁻¹   symmetry  adds  kinetic energy; motion
153.5  E1        2.79  Se 49%, Zn 36%, Na 15%
174.3  A1        0.90  Na 80%, As 16%
282.3  E1        0.55  Zn 52%, As 48%; stretches Zn–As
all 8 real polar modes: 4.97
highest polar frequencies, which may be of different modes: 282 cm⁻¹ transverse, 299 longitudinal

Wall time and hardware
Our DFT code, HSE06, ε∞ and the Born charges: 10 atoms (P6_3mc at rest), 6×6×2 k-points, 500 eV, 15.4 min on 16 CPU threads (Intel(R) Xeon(R) Processor @ 2.30GHz)
Our DFT code, r²SCAN, ε∞ and the Born charges: 10 atoms (P6_3mc at rest), 10×10×3 k-points, 500 eV, 8.6 min on 16 CPU threads (Intel(R) Xeon(R) Processor @ 2.30GHz)
